# A swap for F1-1: Ba12Zr2Ti2Si3Ge3Pb2O36

Its self-consistent runs, the preliminary ones and those for corrections included. Energies and band edges depend on the cutoff and k-points, and different programs and functionals share no zero. A gap that is reported also takes in k-points off these meshes
| Program | Functional | Cutoff (eV) | Cell | Å³/atom | k-points | Energy (eV) | Band edges on its mesh (eV) | Pressure (GPa) | Largest force (eV/Å) |
| --- | --- | --- | --- | --- | --- | --- | --- | --- | --- |
| Our DFT code | r2scan+rvv10 | 500 | Ba12Pb2Zr2Ti2Ge3Si3O36 | 14.393 | 10 | −144137.14890 | 8.4198 11.1123 | −0.409 | 0.1764 |
| Our DFT code | r2scan+rvv10 | 500 | Ba12Pb2Zr2Ti2Ge3Si3O36 | 14.357 | 10 | −144137.15559 | 8.4543 11.1755 | 0.004 | 0.0087 |
| Our DFT code | r2scan+rvv10 | 500 | Ba12Pb2Zr2Ti2Ge3Si3O36 | 14.357 | 36 | −144137.15579 | 8.4524 11.1755 | 0.004 | 0.0087 |
| Our DFT code | r2scan+rvv10 | 500 | Ba12Pb2Zr2Ti2Ge3Si3O36 | 14.357 | 6 | −144137.13723 | 8.4487 11.1800 | 0.020 | 0.0148 |
| Our DFT code | r2scan+rvv10 (spin) | 500 | Ba12Pb2Zr2Ti2Ge3Si3O36 | 14.357 | 6 | −144137.13723 | 8.4487 11.1800 | 0.020 | 0.0147 |
| Our DFT code | r2scan+rvv10 | 500 | Ba12Pb2Zr2Ti2Ge3Si3O36 | 14.357 | 6 | −144137.13728 | 8.4482 11.1796 | 0.030 | 0.0096 |
| Our DFT code | r2scan+rvv10 (spin) | 500 | Ba12Pb2Zr2Ti2Ge3Si3O36 | 14.357 | 6 | −144137.13728 | 8.4482 11.1796 | 0.030 | 0.0096 |
| Our DFT code | r2scan+rvv10 | 500 | Ba12Pb2Zr2Ti2Si3Ge3O36 | 14.357 | 6 | −144137.15507 | 8.4478 11.1765 | 0.007 | 0.0127 |
| Our DFT code | r2scan+rvv10 (spin) | 500 | Ba12Pb2Zr2Ti2Si3Ge3O36 | 14.357 | 6 | −144137.15507 | 8.4478 11.1765 | 0.007 | 0.0126 |
| Our DFT code | r2scan+rvv10 | 500 | Ba12Pb2Zr2Ti2Ge3Si3O36 | 14.357 | 14 | −144137.15582 | 8.4543 11.1755 | 0.004 | 0.0087 |
| Our DFT code | r2scan+rvv10 | 500 | Ba12Pb2Zr2Ti2Ge3Si3O36 | 14.357 | 10 | −144137.15559 | 8.4543 11.1755 |  |  |
| Our DFT code | r2scan+rvv10 | 500 | Ba12Pb2Zr2Ti2Ge3Si3O36 | 14.357 | 6 | −144137.15511 | 8.4482 11.1754 | 0.003 | 0.0087 |
| Our DFT code | r2scan+rvv10 | 500 | Ba12Pb2Zr2Ti2Si3Ge3O36 | 14.357 | 14 | −144137.15579 | 8.4541 11.1765 | 0.008 | 0.0127 |
| Our DFT code | r2scan+rvv10 | 500 | Ba12Pb2Zr2Ti2Ge3Si3O36 | 14.357 | 14 | −144137.13797 | 8.4602 11.1801 | 0.020 | 0.0146 |
| Our DFT code | r2scan+rvv10 | 500 | Ba12Pb2Zr2Ti2Ge3Si3O36 | 14.357 | 14 | −144137.13802 | 8.4598 11.1797 | 0.030 | 0.0095 |
| Our DFT code | r2scan+rvv10 | 500 | Ba12Pb2Zr2Ti2Ge3Si3O36 | 14.357 | 6 | −144137.15510 | 8.4485 11.1767 | −0.001 | 0.0075 |
